# A search under pressure: LiScAlPbBr9

DFT here is VASP in r²SCAN+rVV10.

P1 at 1.5 GPa, as DFT relaxed it:
P1; a 6.777, b 10.166, c 10.540, α 85.6, β 88.0, γ 87.6
Li 0.703 0.546 0.907
Li 0.083 0.526 0.469
Sc 0.583 0.373 0.604
Sc 0.574 0.669 0.340
Al 0.363 0.850 0.822
Al 0.788 0.195 0.125
Pb 0.082 0.203 0.769
Pb 0.084 0.838 0.180
Br 0.195 0.675 0.917
Br 0.963 0.371 0.030
Br 0.268 0.283 0.510
Br 0.427 0.905 0.325
Br 0.891 0.761 0.436
Br 0.737 0.138 0.623
Br 0.825 0.038 0.975
Br 0.715 0.689 0.109
Br 0.201 0.944 0.647
Br 0.470 0.247 0.173
Br 0.904 0.479 0.695
Br 0.757 0.428 0.376
Br 0.962 0.102 0.296
Br 0.686 0.791 0.776
Br 0.261 0.565 0.249
Br 0.453 0.363 0.838
Br 0.340 0.009 0.969
Br 0.404 0.616 0.570
Li has 5 or 6 Br at 2.58–2.75 Å; Sc has 6 Br at 2.56–2.71 Å; Al has 4 Br at 2.25–2.33 Å; Pb has 8 Br at 2.96–3.40 Å.

VASP's OSZICAR for P1 at 1.5 GPa, and the stress from its OUTCAR, to which the script adds a correction for the finite basis (the Pulay stress):
       N       E                     dE             d eps       ncg     rms          rms(c)
DAV:   1    -0.433826866225E+03   -0.43383E+03   -0.43835E+00  5064   0.116E+01    0.284E+00
DAV:   2    -0.433691219318E+03    0.13565E+00   -0.50446E-01  5976   0.577E+00    0.180E+00
DAV:   3    -0.433693772223E+03   -0.25529E-02   -0.10681E-01  5648   0.152E+00    0.122E+00
DAV:   4    -0.433695128442E+03   -0.13562E-02   -0.27869E-02  6552   0.100E+00    0.183E-01
DAV:   5    -0.433694823609E+03    0.30483E-03   -0.88887E-03  5688   0.474E-01    0.150E-01
DAV:   6    -0.433694667521E+03    0.15609E-03   -0.97867E-04  5864   0.174E-01    0.107E-01
DAV:   7    -0.433694607209E+03    0.60312E-04   -0.27034E-04  5664   0.822E-02    0.299E-02
DAV:   8    -0.433694622497E+03   -0.15288E-04   -0.45197E-05  4760   0.403E-02    0.156E-02
DAV:   9    -0.433694631794E+03   -0.92964E-05   -0.25171E-05  3472   0.260E-02    0.759E-03
DAV:  10    -0.433694630716E+03    0.10782E-05   -0.43337E-06  2664   0.228E-02
   1 F= -.43369463E+03 E0= -.43369463E+03  d E =-.132135E-45
  in kB      14.03936    14.23019    14.22623     0.03427     0.11179    -0.02249
  external pressure =       14.17 kB  Pullay stress =        0.00 kB

P2 at 1.5 GPa, as DFT relaxed it:
P1; a 6.780, b 10.283, c 10.424, α 85.9, β 87.6, γ 87.0
Li 0.605 0.928 0.541
Li 0.079 0.514 0.474
Sc 0.580 0.374 0.609
Sc 0.571 0.656 0.332
Al 0.361 0.848 0.825
Al 0.790 0.187 0.129
Pb 0.092 0.222 0.786
Pb 0.061 0.826 0.165
Br 0.187 0.677 0.910
Br 0.967 0.358 0.037
Br 0.268 0.282 0.512
Br 0.428 0.895 0.324
Br 0.883 0.753 0.438
Br 0.740 0.140 0.621
Br 0.822 0.033 0.974
Br 0.715 0.679 0.102
Br 0.212 0.948 0.645
Br 0.471 0.237 0.181
Br 0.894 0.477 0.700
Br 0.758 0.423 0.375
Br 0.962 0.088 0.300
Br 0.684 0.801 0.765
Br 0.255 0.561 0.246
Br 0.445 0.357 0.842
Br 0.337 0.002 0.977
Br 0.399 0.612 0.570
Li has 5 or 6 Br at 2.61–2.83 Å; Sc has 6 Br at 2.55–2.71 Å; Al has 4 Br at 2.25–2.34 Å; Pb has 8 Br at 2.93–3.33 Å.

VASP's OSZICAR for P2 at 1.5 GPa, and the stress from its OUTCAR, to which the script adds a correction for the finite basis (the Pulay stress):
       N       E                     dE             d eps       ncg     rms          rms(c)
DAV:   1    -0.433813146214E+03   -0.43381E+03   -0.43526E+00  6800   0.115E+01    0.283E+00
DAV:   2    -0.433681530042E+03    0.13162E+00   -0.50624E-01  8144   0.577E+00    0.181E+00
DAV:   3    -0.433684034894E+03   -0.25049E-02   -0.10498E-01  7728   0.154E+00    0.125E+00
DAV:   4    -0.433685574985E+03   -0.15401E-02   -0.27277E-02  9040   0.998E-01    0.171E-01
DAV:   5    -0.433685189629E+03    0.38536E-03   -0.84068E-03  7544   0.471E-01    0.149E-01
DAV:   6    -0.433685058542E+03    0.13109E-03   -0.99569E-04  7960   0.166E-01    0.108E-01
DAV:   7    -0.433684999000E+03    0.59542E-04   -0.23185E-04  7648   0.820E-02    0.291E-02
DAV:   8    -0.433685005628E+03   -0.66283E-05   -0.62377E-05  7408   0.372E-02
   1 F= -.43368501E+03 E0= -.43368501E+03  d E =-.122345E-65
  in kB      14.00950    14.26132    14.22388     0.02096     0.11188    -0.00872
  external pressure =       14.16 kB  Pullay stress =        0.00 kB

P3 at 1.5 GPa, as DFT relaxed it:
P1; a 6.698, b 10.144, c 10.668, α 84.8, β 86.2, γ 88.1
Li 0.893 0.202 0.704
Li 0.922 0.523 0.481
Sc 0.404 0.349 0.595
Sc 0.426 0.682 0.362
Al 0.671 0.210 0.104
Al 0.228 0.867 0.832
Pb 0.446 0.517 0.940
Pb 0.954 0.848 0.192
Br 0.790 0.106 0.285
Br 0.061 0.963 0.668
Br 0.712 0.447 0.710
Br 0.570 0.719 0.126
Br 0.122 0.578 0.259
Br 0.213 0.317 0.814
Br 0.237 0.996 0.998
Br 0.270 0.918 0.350
Br 0.836 0.405 0.055
Br 0.547 0.787 0.783
Br 0.093 0.285 0.486
Br 0.241 0.608 0.584
Br 0.045 0.682 0.915
Br 0.341 0.276 0.144
Br 0.746 0.767 0.453
Br 0.575 0.124 0.602
Br 0.729 0.085 0.936
Br 0.602 0.438 0.378
Li has 6 Br at 2.63–2.84 Å; Sc has 6 Br at 2.51–2.81 Å; Al has 4 Br at 2.27–2.34 Å; Pb has 6 or 7 Br at 2.93–3.18 Å.

VASP's OSZICAR for P3 at 1.5 GPa, and the stress from its OUTCAR, to which the script adds a correction for the finite basis (the Pulay stress):
       N       E                     dE             d eps       ncg     rms          rms(c)
DAV:   1    -0.433767727731E+03   -0.43377E+03   -0.44356E+00  5208   0.119E+01    0.288E+00
DAV:   2    -0.433616601622E+03    0.15113E+00   -0.58460E-01  6000   0.607E+00    0.183E+00
DAV:   3    -0.433616041604E+03    0.56002E-03   -0.11024E-01  5808   0.157E+00    0.126E+00
DAV:   4    -0.433616068925E+03   -0.27321E-04   -0.39395E-02  6488   0.108E+00    0.190E-01
DAV:   5    -0.433615906355E+03    0.16257E-03   -0.14223E-02  5656   0.545E-01    0.172E-01
DAV:   6    -0.433615735228E+03    0.17113E-03   -0.13138E-03  5832   0.194E-01    0.147E-01
DAV:   7    -0.433615537598E+03    0.19763E-03   -0.40840E-04  5640   0.116E-01    0.478E-02
DAV:   8    -0.433615527260E+03    0.10338E-04   -0.17153E-04  5752   0.512E-02    0.203E-02
DAV:   9    -0.433615533194E+03   -0.59344E-05   -0.31836E-05  3736   0.328E-02
   1 F= -.43361553E+03 E0= -.43361553E+03  d E =-.128856-114
  in kB      14.02227    14.07137    14.04977     0.00377     0.07692     0.00269
  external pressure =       14.05 kB  Pullay stress =        0.00 kB

PbBr2 at 1.5 GPa, as DFT relaxed it:
Pnma; a 7.848, b 4.694, c 9.407, α 90.0, β 90.0, γ 90.0
Pb 4c 0.736 0.250 0.403
Br 4c 0.521 0.250 0.666
Br 4c 0.357 0.750 0.924
Pb has 7 Br at 3.00–3.20 Å.

VASP's OSZICAR for PbBr2 at 1.5 GPa, and the stress from its OUTCAR, to which the script adds a correction for the finite basis (the Pulay stress):
       N       E                     dE             d eps       ncg     rms          rms(c)
DAV:   1    -0.339485196521E+03   -0.33949E+03   -0.20658E+00  2392   0.117E+01    0.110E+00
DAV:   2    -0.339443635233E+03    0.41561E-01   -0.16435E-01  3120   0.325E+00    0.563E-01
DAV:   3    -0.339433271356E+03    0.10364E-01   -0.81550E-02  2880   0.142E+00    0.203E-01
DAV:   4    -0.339432684571E+03    0.58678E-03   -0.83366E-03  2784   0.462E-01    0.124E-01
DAV:   5    -0.339432956294E+03   -0.27172E-03   -0.11735E-03  2768   0.305E-01    0.249E-02
DAV:   6    -0.339432963290E+03   -0.69955E-05   -0.78362E-05  3072   0.704E-02    0.102E-02
DAV:   7    -0.339432959622E+03    0.36675E-05   -0.95686E-06  1800   0.387E-02    0.409E-03
DAV:   8    -0.339432964251E+03   -0.46289E-05   -0.79619E-06  1496   0.154E-02    0.131E-03
DAV:   9    -0.339432964964E+03   -0.71254E-06   -0.17901E-06  1248   0.183E-02
   1 F= -.33943296E+03 E0= -.33943296E+03  d E =-.306118E-21
  in kB      14.55666    14.50471    14.75760     0.00000     0.00000     0.00000
  external pressure =       14.61 kB  Pullay stress =        0.00 kB

ScBr3 at 1.5 GPa, as DFT relaxed it:
R-3; a 6.535, b 6.535, c 18.098, α 90.0, β 90.0, γ 120.0
Sc 6c 0.333 0.667 0.333
Br 18f 0.009 0.676 0.250
Sc has 6 Br at 2.63 Å.

VASP's OSZICAR for ScBr3 at 1.5 GPa, and the stress from its OUTCAR, to which the script adds a correction for the finite basis (the Pulay stress):
       N       E                     dE             d eps       ncg     rms          rms(c)
DAV:   1    -0.121246497773E+03   -0.12125E+03   -0.17941E+00  6280   0.147E+01    0.168E+00
DAV:   2    -0.121131727702E+03    0.11477E+00   -0.23870E-01  6896   0.885E+00    0.367E-01
DAV:   3    -0.121134680540E+03   -0.29528E-02   -0.31324E-02  5752   0.119E+00    0.243E-01
DAV:   4    -0.121135083025E+03   -0.40249E-03   -0.59698E-03  6040   0.568E-01    0.879E-02
DAV:   5    -0.121135005416E+03    0.77610E-04   -0.82350E-04  6672   0.374E-01    0.335E-02
DAV:   6    -0.121135021993E+03   -0.16577E-04   -0.90594E-05  6208   0.897E-02    0.545E-03
DAV:   7    -0.121135022695E+03   -0.70233E-06   -0.33214E-06  3480   0.214E-02
   1 F= -.12113502E+03 E0= -.12113502E+03  d E =-.211036E-13
  in kB      12.85012    12.85012    12.76547    -0.00000     0.00000     0.00000
  external pressure =       12.82 kB  Pullay stress =        0.00 kB

LiAlBr4 at 1.5 GPa, as DFT relaxed it:
P21/c; a 7.237, b 6.519, c 13.134, α 90.0, β 92.8, γ 90.0
Li 4e 0.853 0.505 0.628
Al 4e 0.703 0.680 0.401
Br 4e 0.314 0.332 0.942
Br 4e 0.809 0.151 0.933
Br 4e 0.939 0.665 0.815
Br 4e 0.567 0.312 0.695
Li has 6 Br at 2.60–2.77 Å; Al has 4 Br at 2.28–2.32 Å.

VASP's OSZICAR for LiAlBr4 at 1.5 GPa, and the stress from its OUTCAR, to which the script adds a correction for the finite basis (the Pulay stress):
       N       E                     dE             d eps       ncg     rms          rms(c)
DAV:   1    -0.286534100761E+03   -0.28653E+03   -0.36626E+00  2488   0.761E+00    0.367E+00
DAV:   2    -0.286523534173E+03    0.10567E-01   -0.13745E-01  3080   0.130E+00    0.259E+00
DAV:   3    -0.286528545367E+03   -0.50112E-02   -0.10117E-01  2700   0.105E+00    0.282E-01
DAV:   4    -0.286524313085E+03    0.42323E-02   -0.13565E-02  2816   0.366E-01    0.270E-01
DAV:   5    -0.286524424953E+03   -0.11187E-03   -0.29220E-03  2904   0.134E-01    0.115E-01
DAV:   6    -0.286524420031E+03    0.49224E-05   -0.33091E-04  2840   0.549E-02    0.633E-02
DAV:   7    -0.286524451637E+03   -0.31606E-04   -0.33962E-05  3004   0.194E-02    0.190E-02
DAV:   8    -0.286524454780E+03   -0.31437E-05   -0.23490E-06  1616   0.581E-03
   1 F= -.28652445E+03 E0= -.28652445E+03  d E =-.332455E-41
  in kB      14.78098    14.47549    14.71151     0.00000     0.00000     0.13359
  external pressure =       14.66 kB  Pullay stress =        0.00 kB
